# Excerpts of the magnetic runs: KRbTlV3Cl9 (part 1 of 2)

The nominal charges in KRbTlV3Cl9 are K +1, Rb +1, Tl +1, V +2 and Cl -1.

Starting structure, polymorph F1 (a loose stand-in), as r²SCAN+rVV10 relaxed it
atoms  volume (Å³ an atom)
30     24.958

Our DFT code, linear response in r²SCAN+U, polymorph F1, in a first state, with U in = V 4.0 eV, cell repeated 2×1×1
Crystal: 60 atoms, lattice volume = 1497.486 Å³
V (atom 20 and its equivalents): n₀ = 3.5682, χ₀ = -0.1140 eV⁻¹, χ = -0.0798 eV⁻¹, U = 3.764 eV
V (atom 21 and its equivalents): n₀ = 3.5654, χ₀ = -0.1127 eV⁻¹, χ = -0.0795 eV⁻¹, U = 3.705 eV
V (atom 22 and its equivalents): n₀ = 3.5707, χ₀ = -0.1143 eV⁻¹, χ = -0.0800 eV⁻¹, U = 3.761 eV
V (atom 23 and its equivalents): n₀ = 3.5683, χ₀ = -0.1139 eV⁻¹, χ = -0.0797 eV⁻¹, U = 3.763 eV
V (atom 24 and its equivalents): n₀ = 3.5671, χ₀ = -0.1139 eV⁻¹, χ = -0.0798 eV⁻¹, U = 3.754 eV
V (atom 25 and its equivalents): n₀ = 3.5705, χ₀ = -0.1136 eV⁻¹, χ = -0.0799 eV⁻¹, U = 3.719 eV

Our DFT code, linear response in r²SCAN+U, polymorph F1, in the lowest state of the search below, with U in = V 3.74 eV, cell repeated 2×1×1
Crystal: 60 atoms, lattice volume = 1497.486 Å³
V (atom 20 and its equivalents): n₀ = 3.5767, χ₀ = -0.1166 eV⁻¹, χ = -0.0809 eV⁻¹, U = 3.788 eV
V (atom 21 and its equivalents): n₀ = 3.5738, χ₀ = -0.1153 eV⁻¹, χ = -0.0806 eV⁻¹, U = 3.728 eV
V (atom 22 and its equivalents): n₀ = 3.5791, χ₀ = -0.1169 eV⁻¹, χ = -0.0811 eV⁻¹, U = 3.786 eV
V (atom 23 and its equivalents): n₀ = 3.5768, χ₀ = -0.1165 eV⁻¹, χ = -0.0808 eV⁻¹, U = 3.787 eV
V (atom 24 and its equivalents): n₀ = 3.5756, χ₀ = -0.1165 eV⁻¹, χ = -0.0809 eV⁻¹, U = 3.779 eV
V (atom 25 and its equivalents): n₀ = 3.5790, χ₀ = -0.1161 eV⁻¹, χ = -0.0810 eV⁻¹, U = 3.742 eV

U by element, polymorph F1. The U used comes from the state before the last search, as the mean over that element's sites, and the last column is how far it moves when recalculated in that search's lowest state
element  U used (eV)  from             change (eV)
V        3.74         linear response  0.03

Occupation-matrix control in r²SCAN+U, polymorph F1, V with 3 electrons: 12 of 12 starts converged (the shell has 10 high-spin fillings), and the lowest 10 are listed
start                  above lowest (eV an ion)  gap (eV)  moments (μB)
↑ xz yz xy, ↓ none     0.0000                    4.07      V |m| 2.51 to 2.52
↑ z2 xz yz, ↓ none     0.0000                    4.07      V |m| 2.51 to 2.52
↑ z2 xz x2-y2, ↓ none  0.0000                    4.07      V |m| 2.51 to 2.52
↑ z2 yz x2-y2, ↓ none  0.0000                    4.07      V |m| 2.51 to 2.52
↑ z2 x2-y2 xy, ↓ none  0.0000                    4.07      V |m| 2.51 to 2.52
↑ xz yz, ↓ xz          1.0479                    3.67      V |m| 0.84 to 0.86
↑ xz yz, ↓ yz          1.0480                    3.67      V |m| 0.84 to 0.86
↑ xz x2-y2 xy, ↓ none  1.0541                    2.22      V |m| 2.50 to 2.51
↑ yz x2-y2 xy, ↓ none  1.0541                    2.22      V |m| 2.50 to 2.51
↑ z2 yz xy, ↓ none     1.0541                    2.22      V |m| 2.50 to 2.51

Our DFT code, U-ramping in r²SCAN+U, polymorph F1 (some columns)
ramp step   1: up U = 0.0000 eV  F+E_penalty+E_count = -69617.61915370 eV  (n_scf = 22, accepted)
ramp step   2: up U = 0.2500 eV  F+E_penalty+E_count = -69617.11379880 eV  (n_scf = 11, accepted)
ramp step   3: up U = 0.5000 eV  F+E_penalty+E_count = -69616.61585911 eV  (n_scf = 11, accepted)
ramp step   4: up U = 1.0000 eV  F+E_penalty+E_count = -69615.64137453 eV  (n_scf = 11, accepted)
ramp step   5: up U = 1.5000 eV  F+E_penalty+E_count = -69614.69426696 eV  (n_scf = 11, accepted)
ramp step   6: up U = 2.2500 eV  F+E_penalty+E_count = -69613.32255207 eV  (n_scf = 13, accepted)
ramp step   7: up U = 3.0000 eV  F+E_penalty+E_count = -69612.00700180 eV  (n_scf = 14, accepted)
ramp step   8: up U = 3.7400 eV  F+E_penalty+E_count = -69610.76174249 eV  (n_scf = 14, accepted)

The routes to the ground state at that U, polymorph F1. Each is named for its start, which the run is free to leave. The fillings tried have the nominal charge's count of electrons, or one within an electron of it. Where none of them beat the state that the search began with, an element's lowest filling is that state's
route                          E (eV)        gap (eV)  moments (μB)
lowest of all                  -69611.13009  4.544     V +2.50,-2.50,+2.50,-2.49,-2.50,+2.50
each element's lowest filling  -69610.76174  4.073     V +2.52,+2.51,+2.51,+2.51,+2.51,+2.52
Our code's search              -69611.13009  4.544     V +2.50,-2.50,+2.50,-2.49,-2.50,+2.50
U-ramping                      -69610.76174  4.072     V +2.52,+2.51,+2.51,+2.51,+2.51,+2.52

Unlike fillings after relaxation of the cell and atoms in r²SCAN+U+D4, polymorph F1. The spin orders are calculated on filling 1
state      atoms  volume (Å³ an atom)  space group  E (eV)        gap (eV)  moments (μB)
filling 1  30     26.26                Cm           -69613.42524  4.4       V +2.56,+2.55,+2.55,+2.55,+2.55,+2.55
filling 2  30     25.968               Cm           -69606.9978   3.874     V +0.86,+0.85,+0.86,+0.86,+0.86,+0.86

The same in HSE06+D4, polymorph F1
state      E (eV)        gap (eV)  moments (μB)
filling 1  -69479.40701  3.172     V +2.53,+2.53,+2.53,+2.53,+2.52,+2.53
filling 2  -69474.5512   3.024     V +0.92,+0.79,+0.92,+0.79,+0.78,+0.92

The primitive cell to which the supercells and wavevectors below refer, and its spins, polymorph F1
a =   0.3148   0.0003  -6.3478  (Å; length 6.356)
b =   0.0001  -7.0126   0.0003  (Å; length 7.013)
c = -17.7051   3.5066   0.1460  (Å; length 18.050)
element  fractional position   moment (μB)
V        0.8960 0.6698 0.3399  +2.56
V        0.9756 0.9988 0.9979  +2.55
V        0.6335 0.3352 0.6709  +2.55
V        0.1339 0.3352 0.6705  +2.55
V        0.3967 0.6693 0.3396  +2.55
V        0.4752 0.9986 0.9979  +2.55

Collinear spin orders in r²SCAN+U, polymorph F1: the lowest 14 of 23, each against parallel spins in its own supercell (rows of the matrix on the primitive cell)
supercell    spins         above parallel (meV a primitive cell)  gap (eV)
100/011/002  uuudduddduud  -268.611                               4.75
100/010/002  uududddduduu  -268.187                               4.73
100/011/002  uuudduududdd  -268.160                               4.73
100/010/001  ududdu        -268.088                               4.73
100/010/001  uududd        -268.024                               4.73
100/010/001  uddudu        -268.012                               4.73
100/010/002  ududdududuud  -267.993                               4.74
100/010/002  uuudddddduuu  -267.980                               4.73
100/010/002  uddududuudud  -267.917                               4.73
100/010/001  uuuddd        -267.817                               4.73
200/010/001  uddududuudud  -136.480                               4.60
200/010/001  uduudududdud  -135.739                               4.61
200/010/001  uuuudddddduu  -135.527                               4.61
101/011/002  uuuuuudddddd  -134.517                               4.62

The order that is called the lowest from here on, polymorph F1
uuudduddduud in 100/011/002

Heisenberg fit, E = −Σ J s·s′ over pairs of unit spins within 7.75 Å, polymorph F1: 23 orders, rms energy 189.749 meV, rms miss of an order that is left out 0.785 meV
pair  distance (Å)  pairs a cell  J (meV)  error (meV)
V–V   3.17–3.18     6             -22.340  0.029
V–V   6.36–6.36     6             -0.082   0.019
V–V   6.89–6.90     4             0.010    0.027
V–V   6.92–6.92     4             -0.012   0.026
V–V   7.01–7.01     10            -0.001   0.018
V–V   7.04–7.04     4             -0.029   0.025
V–V   7.11–7.11     4             -0.017   0.025
V–V   7.36–7.37     4             0.031    0.026
V–V   7.70–7.70     12            0.004    0.015

Our DFT code, HSE06, polymorph F1, the lowest order, run in supercell 100/011/002
Crystal: 60 atoms, lattice volume = 1575.606 Å³
Magnetization: 0.0000 μB (266.0000 up, 266.0000 down)
Absolute magnetization: 36.9626 μB (∫|ρ↑−ρ↓|, with the PAW one-centre terms)
E sigma→0 (E₀):  -138948.484958 eV

Our DFT code, HSE06, polymorph F1, a rival (uuudduududdd in 100/011/002), run in supercell 100/011/002
Crystal: 60 atoms, lattice volume = 1575.606 Å³
Magnetization: 0.0000 μB (266.0000 up, 266.0000 down)
Absolute magnetization: 36.9695 μB (∫|ρ↑−ρ↓|, with the PAW one-centre terms)
E sigma→0 (E₀):  -138948.483612 eV

That rival above the lowest order, polymorph F1. It is the closest among the orders that fit one supercell with the lowest, kept their moments before the hybrid and differ from it in the fitted pairs' alignments. The hybrid's difference is rounded to a hundredth of a meV
functional  meV a primitive cell
r²SCAN+U    0.451
HSE06       0.670
other orders that lie below that rival in r²SCAN+U and weren't run in HSE06: 1, the nearest within 0.424 meV of the lowest

Classical Monte Carlo on the fitted couplings, without anisotropy, polymorph F1. The order parameter m is the root of the spins' share in their strongest wavevector, and the other columns are the largest cell's. χ is from the net moment's mean square with nothing subtracted, so in a cell with a net moment it grows with the cell
T (K)  m, 432 spins  m, 1536 spins  m, 3456 spins  C (k_B a spin)  χ (μB/T a spin)  net moment / saturation  wavevector
2      0.511         0.423          0.394          1.03            0.00281          0.001                    0 0.083 0.25
4.31   0.472         0.346          0.320          0.88            0.00289          0.001                    0 0.167 0
5.33   0.471         0.309          0.303          0.95            0.00287          0.002                    0 0 0.25
7.07   0.463         0.327          0.264          1.01            0.0028           0.002                    0 0.083 0.5

Peaks in that Monte Carlo, polymorph F1
spins  peak of m's variance (K)  maximum of smoothed C (K)  its height (k_B a spin)
432    2.65                      59                         1.14
1536   3.48                      41.5                       1.07
3456   3.61                      29.1                       1.14
peak of m's variance for 8 sets of couplings drawn from the fit's errors, each cooled through half as many temperatures, 432 spins (K): 5.45, 6.17, 6.13, 6.31, 4.04, 6.28, 6.14, 4.68
their standard deviation (K): 0.86
m at the lowest temperature (2 K), from the smallest cell to the largest: 0.511, 0.423, 0.394
the largest cell's strongest wavevector at the 2 temperatures below the peak: 0 0.083 0.25 at 2
its highest m there: 0.394, too low to establish an order with one wavevector

The lowest order after its own relaxation in r²SCAN+U+D4, polymorph F1. A supercell has its own k-mesh, so this energy doesn't compare with the primitive cell's
state         atoms  volume (Å³ an atom)  space group  E (eV)         gap (eV)  moments (μB)
lowest order  60     26.025               Cm           -139227.43934  4.785     V |m| 2.53 to 2.54


Our DFT code, the lowest of the runs with spin–orbit coupling, polymorph F1. Fully relativistic potentials give this energy a zero of its own.
  R²SCAN+U gives a shell that isn't half full too little orbital moment, in an f shell by several times, so its orbital and total
  moments here are unreliable
Magnetization: |M| = 0.0000 μB,  M = (-0.0000, -0.0000, +0.0000) μB
E sigma→0 (E₀):  -139048.963371 eV
--- Hubbard shell moments (per corrected site; Tr N in electrons; μ in μ_B) ---
  shell 0 (V): Tr N=3.5424  μ_S=(-0.4269, -2.9087, -0.0350)  μ_L=(+0.0038, +0.0263, +0.0004)  μ=(-0.4231, -2.8823, -0.0346)
  shell 1 (V): Tr N=3.5389  μ_S=(-0.4269, -2.9088, -0.0350)  μ_L=(+0.0038, +0.0255, +0.0003)  μ=(-0.4231, -2.8832, -0.0347)
  shell 2 (V): Tr N=3.5442  μ_S=(-0.4268, -2.9081, -0.0350)  μ_L=(+0.0038, +0.0262, +0.0004)  μ=(-0.4230, -2.8818, -0.0346)
  shell 3 (V): Tr N=3.5422  μ_S=(+0.4269, +2.9084, +0.0350)  μ_L=(-0.0038, -0.0262, -0.0004)  μ=(+0.4230, +2.8822, +0.0346)
  shell 4 (V): Tr N=3.5415  μ_S=(+0.4269, +2.9088, +0.0350)  μ_L=(-0.0039, -0.0263, -0.0004)  μ=(+0.4231, +2.8825, +0.0346)
  (the other shells' lines are left out)



Our DFT code, high-frequency dielectric tensor by linear response in HSE06, polymorph F1, and the hybrid's share of exact exchange
  2.885    0.003   -0.037
  0.003    2.903   -0.000
 -0.037   -0.000    3.104
3 / trace = 3 / 8.892 = 0.337
Our DFT code warned that the k-mesh looks too coarse for this response.

On the structure relaxed in r2SCAN+EpsX+D4, polymorph F1 (60 atoms, Cm, 25.136 Å³ an atom). The gaps are between the points of a coarse k-mesh, and so are upper limits
method and order                E (eV)         gap (eV)  net moment (μB)  moments (μB)
r2SCAN+EpsX+D4, lowest order    -139207.24975  6.016     0.0              V |m| 2.49 to 2.50
r2SCAN+EpsX+D4, parallel spins  -139206.08541  5.187     36.0             V |m| 2.52 to 2.53
HSE06+D4, lowest order          -138960.69363  3.769     0.0              V |m| 2.44 to 2.44

The lowest order's own cell after that relaxation, and its moments over 0.3 μB, polymorph F1
a =  -0.2949   0.0003   6.0758  (Å; length 6.083)
b =  -0.0003 -13.9277  -0.0007  (Å; length 13.928)
c =  17.8264   3.4823  -0.0779  (Å; length 18.164)
element  fractional position   moment (μB)
V        0.0696 0.1653 0.6618  +2.50
V        0.0280 0.0002 0.0012  +2.50
V        0.3966 0.8320 0.3285  +2.50
V        0.8964 0.8321 0.3287  -2.50
V        0.5692 0.1654 0.6619  -2.50
V        0.5282 0.5002 0.0013  +2.50
V        0.0696 0.6653 0.6618  -2.50
V        0.0280 0.5002 0.0012  -2.50
V        0.3966 0.3320 0.3285  -2.50
V        0.8964 0.3321 0.3287  +2.50
V        0.5692 0.6654 0.6619  +2.50
V        0.5282 0.0002 0.0013  -2.50

Starting structure, polymorph F2 (a loose stand-in), as r²SCAN+rVV10 relaxed it
atoms  volume (Å³ an atom)
60     24.956

Our DFT code, linear response in r²SCAN+U, polymorph F2, in a first state, with U in = V 4.0 eV, cell repeated 1×1×1
Crystal: 60 atoms, lattice volume = 1497.352 Å³
V (atom 40 and its equivalents): n₀ = 3.5680, χ₀ = -0.1138 eV⁻¹, χ = -0.0799 eV⁻¹, U = 3.729 eV
V (atom 41 and its equivalents): n₀ = 3.5694, χ₀ = -0.1141 eV⁻¹, χ = -0.0800 eV⁻¹, U = 3.736 eV
V (atom 42 and its equivalents): n₀ = 3.5709, χ₀ = -0.1141 eV⁻¹, χ = -0.0800 eV⁻¹, U = 3.743 eV
V (atom 43 and its equivalents): n₀ = 3.5750, χ₀ = -0.1149 eV⁻¹, χ = -0.0803 eV⁻¹, U = 3.744 eV
V (atom 44 and its equivalents): n₀ = 3.5720, χ₀ = -0.1140 eV⁻¹, χ = -0.0800 eV⁻¹, U = 3.730 eV
V (atom 45 and its equivalents): n₀ = 3.5726, χ₀ = -0.1145 eV⁻¹, χ = -0.0800 eV⁻¹, U = 3.772 eV
V (atom 46 and its equivalents): n₀ = 3.5653, χ₀ = -0.1132 eV⁻¹, χ = -0.0794 eV⁻¹, U = 3.753 eV
V (atom 47 and its equivalents): n₀ = 3.5751, χ₀ = -0.1147 eV⁻¹, χ = -0.0802 eV⁻¹, U = 3.742 eV
(the other sites' lines are left out, though they count in each element's mean)

Our DFT code, linear response in r²SCAN+U, polymorph F2, in the lowest state of the search below, with U in = V 3.74 eV, cell repeated 1×1×1
Crystal: 60 atoms, lattice volume = 1497.352 Å³
V (atom 40 and its equivalents): n₀ = 3.5765, χ₀ = -0.1164 eV⁻¹, χ = -0.0810 eV⁻¹, U = 3.753 eV
V (atom 41 and its equivalents): n₀ = 3.5779, χ₀ = -0.1167 eV⁻¹, χ = -0.0811 eV⁻¹, U = 3.760 eV
V (atom 42 and its equivalents): n₀ = 3.5793, χ₀ = -0.1167 eV⁻¹, χ = -0.0811 eV⁻¹, U = 3.767 eV
V (atom 43 and its equivalents): n₀ = 3.5835, χ₀ = -0.1175 eV⁻¹, χ = -0.0814 eV⁻¹, U = 3.768 eV
V (atom 44 and its equivalents): n₀ = 3.5805, χ₀ = -0.1165 eV⁻¹, χ = -0.0811 eV⁻¹, U = 3.753 eV
V (atom 45 and its equivalents): n₀ = 3.5810, χ₀ = -0.1172 eV⁻¹, χ = -0.0811 eV⁻¹, U = 3.797 eV
V (atom 46 and its equivalents): n₀ = 3.5738, χ₀ = -0.1158 eV⁻¹, χ = -0.0806 eV⁻¹, U = 3.777 eV
V (atom 47 and its equivalents): n₀ = 3.5837, χ₀ = -0.1173 eV⁻¹, χ = -0.0813 eV⁻¹, U = 3.766 eV
(the other sites' lines are left out, though they count in each element's mean)

U by element, polymorph F2. The U used comes from the state before the last search, as the mean over that element's sites, and the last column is how far it moves when recalculated in that search's lowest state
element  U used (eV)  from             change (eV)
V        3.74         linear response  0.02

Occupation-matrix control in r²SCAN+U, polymorph F2, V with 3 electrons: 12 of 12 starts converged (the shell has 10 high-spin fillings), and the lowest 10 are listed
start                  above lowest (eV an ion)  gap (eV)  moments (μB)
↑ xz yz xy, ↓ none     0.0000                    4.13      V |m| 2.51 to 2.52
↑ yz x2-y2 xy, ↓ none  0.0000                    4.13      V |m| 2.51 to 2.52
↑ z2 xz yz, ↓ none     0.0000                    4.13      V |m| 2.51 to 2.52
↑ z2 yz x2-y2, ↓ none  0.0000                    4.13      V |m| 2.51 to 2.52
↑ z2 x2-y2 xy, ↓ none  0.0000                    4.13      V |m| 2.51 to 2.52
↑ xz yz, ↓ xz          1.0473                    3.75      V |m| 0.83 to 0.86
↑ xz yz, ↓ yz          1.0481                    3.67      V |m| 0.82 to 0.87
↑ xz yz x2-y2, ↓ none  1.0489                    2.15      V |m| 2.50 to 2.51
↑ xz x2-y2 xy, ↓ none  1.0538                    2.32      V |m| 2.50 to 2.51
↑ z2 xz xy, ↓ none     1.0538                    2.32      V |m| 2.50 to 2.51

Our DFT code, U-ramping in r²SCAN+U, polymorph F2 (some columns)
ramp step   1: up U = 0.0000 eV  F+E_penalty+E_count = -139235.22337365 eV  (n_scf = 20, accepted)
ramp step   2: up U = 0.2500 eV  F+E_penalty+E_count = -139234.21161949 eV  (n_scf = 11, accepted)
ramp step   3: up U = 0.5000 eV  F+E_penalty+E_count = -139233.21458463 eV  (n_scf = 11, accepted)
ramp step   4: up U = 1.0000 eV  F+E_penalty+E_count = -139231.26305721 eV  (n_scf = 12, accepted)
ramp step   5: up U = 1.5000 eV  F+E_penalty+E_count = -139229.36605477 eV  (n_scf = 12, accepted)
ramp step   6: up U = 2.2500 eV  F+E_penalty+E_count = -139226.61818552 eV  (n_scf = 14, accepted)
ramp step   7: up U = 3.0000 eV  F+E_penalty+E_count = -139223.98247693 eV  (n_scf = 15, accepted)
ramp step   8: up U = 3.7400 eV  F+E_penalty+E_count = -139221.48734082 eV  (n_scf = 15, accepted)

The routes to the ground state at that U, polymorph F2. Each is named for its start, which the run is free to leave. The fillings tried have the nominal charge's count of electrons, or one within an electron of it. Where none of them beat the state that the search began with, an element's lowest filling is that state's
route                          E (eV)         gap (eV)  moments (μB)
lowest of all                  -139222.229    4.655     V |m| 2.49 to 2.50
each element's lowest filling  -139221.48734  4.132     V |m| 2.51 to 2.52
Our code's search              -139222.229    4.655     V |m| 2.49 to 2.50
U-ramping                      -139221.48734  4.131     V |m| 2.51 to 2.52

Unlike fillings after relaxation of the cell and atoms in r²SCAN+U+D4, polymorph F2. The spin orders are calculated on filling 1
state      atoms  volume (Å³ an atom)  space group  E (eV)         gap (eV)  moments (μB)
filling 1  60     26.235               P1           -139226.74137  4.344     V |m| 2.55 to 2.55
filling 2  60     25.938               P1           -139213.89612  3.838     V |m| 0.85 to 0.86

The same in HSE06+D4, polymorph F2
state      E (eV)         gap (eV)  moments (μB)
filling 1  -138958.66753  3.355     V |m| 2.52 to 2.53
filling 2  -138948.99129  3.12      V |m| 0.78 to 0.93

The primitive cell to which the supercells and wavevectors below refer, and its spins, polymorph F2
a =  10.1006  -0.0101   0.0824  (Å; length 10.101)
b =   4.0301  12.5054  -0.0592  (Å; length 13.139)
c =   3.7441   3.6795  12.4616  (Å; length 13.522)
element  fractional position   moment (μB)
V        0.4382 0.2450 0.1602  +2.55
V        0.7646 0.7417 0.9903  +2.55
V        0.2644 0.7433 0.4899  +2.55
V        0.0960 0.7432 0.3246  +2.55
V        0.0997 0.2467 0.8305  +2.55
V        0.4319 0.7446 0.6548  +2.55
V        0.9295 0.7422 0.1585  +2.55
V        0.2712 0.2453 0.9939  +2.55
V        0.7631 0.2462 0.5000  +2.55
V        0.6013 0.2445 0.3303  +2.55
V        0.5982 0.7429 0.8227  +2.55
V        0.9288 0.2471 0.6676  +2.55

Collinear spin orders in r²SCAN+U, polymorph F2: the lowest 14 of 24, each against parallel spins in its own supercell (rows of the matrix on the primitive cell)
supercell    spins                     above parallel (meV a primitive cell)  gap (eV)
100/010/001  uuduuudduddd              -545.581                               4.75
100/010/001  udududududud              -544.106                               4.72
100/010/001  uuuuudddudud              -455.511                               4.56
200/010/001  duududddduuuudduduuuuddd  -454.928                               4.62
100/010/001  udduuuddduud              -371.453                               4.62
100/010/001  uudduuuduudd              -369.859                               4.58
100/010/001  uudududduudu              -367.851                               4.55
100/010/001  uuuudududddu              -364.003                               4.53
100/010/001  uuuuudduudud              -362.825                               4.47
100/010/001  udddduududud              -360.761                               4.51
100/010/001  uddudddduuuu              -278.168                               4.54
100/010/001  uuuuduuudddu              -274.169                               4.45
200/010/001  duuduuududdduddddddudduu  -273.429                               4.52
100/010/001  uuduudududdu              -273.308                               4.53

The order that is called the lowest from here on, polymorph F2
uuduuudduddd in 100/010/001

Heisenberg fit, E = −Σ J s·s′ over pairs of unit spins within 7.0 Å, polymorph F2: 24 orders, rms energy 327.760 meV, rms miss of an order that is left out 1.628 meV
pair  distance (Å)  pairs a cell  J (meV)  error (meV)
V–V   3.16–3.18     8             -23.096  0.054
V–V   3.18–3.18     4             -21.840  0.082
V–V   6.32–6.34     6             -0.089   0.088
V–V   6.35–6.37     6             -0.100   0.080
V–V   6.85–6.85     1             -0.120   0.246
V–V   6.90–6.92     5             0.047    0.088
V–V   6.92–6.93     2             -0.260   0.166
V–V   6.94–6.96     10            -0.059   0.049
V–V   6.97–6.98     7             -0.070   0.076
V–V   6.99–7.00     3             0.069    0.125

Our DFT code, HSE06, polymorph F2, the lowest order, run in supercell 100/010/001
Crystal: 60 atoms, lattice volume = 1574.125 Å³
Magnetization: 0.0000 μB (266.0000 up, 266.0000 down)
Absolute magnetization: 36.9571 μB (∫|ρ↑−ρ↓|, with the PAW one-centre terms)
E sigma→0 (E₀):  -138948.390645 eV

Our DFT code, HSE06, polymorph F2, a rival (udududududud in 100/010/001), run in supercell 100/010/001
Crystal: 60 atoms, lattice volume = 1574.125 Å³
Magnetization: 0.0000 μB (266.0000 up, 266.0000 down)
Absolute magnetization: 36.9648 μB (∫|ρ↑−ρ↓|, with the PAW one-centre terms)
E sigma→0 (E₀):  -138948.388229 eV

That rival above the lowest order, polymorph F2. It is the closest among the orders that fit one supercell with the lowest, kept their moments before the hybrid and differ from it in the fitted pairs' alignments. The hybrid's difference is rounded to a hundredth of a meV
functional  meV a primitive cell
r²SCAN+U    1.475
HSE06       2.420

Classical Monte Carlo on the fitted couplings, without anisotropy, polymorph F2. The order parameter m is the root of the spins' share in their strongest wavevector, and the other columns are the largest cell's. χ is from the net moment's mean square with nothing subtracted, so in a cell with a net moment it grows with the cell
T (K)  m, 768 spins  m, 1152 spins  m, 3456 spins  C (k_B a spin)  χ (μB/T a spin)  net moment / saturation  wavevector
4.82   0.618         0.722          0.827          1.05            0.00289          0.002                    0.5 0 0.5
5.95   0.603         0.646          0.674          1.05            0.00259          0.002                    0.5 0 0.5
7.9    0.523         0.660          0.683          1.03            0.00263          0.002                    0.5 0.167 0.5
10     0.509         0.570          0.582          0.79            0.00292          0.002                    0.5 0.167 0.5
13     0.422         0.528          0.434          0.87            0.00296          0.003                    0.5 0.167 0.5
17.2   0.400         0.497          0.284          1.20            0.00295          0.003                    0.5 0.333 0.5
21.3   0.408         0.376          0.252          0.96            0.0026           0.003                    0.5 0.167 0.5
28.2   0.379         0.296          0.204          1.17            0.00323          0.004                    0.5 0.333 0.5
37.5   0.321         0.261          0.166          0.99            0.00312          0.004                    0.5 0.167 0.5

Peaks in that Monte Carlo, polymorph F2
spins  peak of m's variance (K)  maximum of smoothed C (K)  its height (k_B a spin)
768    5.55                      17.2                       1.07
1152   7.91                      21.3                       1.10
3456   15.02                     2 (the coldest run)        1.12
peak of m's variance for 8 sets of couplings drawn from the fit's errors, each cooled through half as many temperatures, 768 spins (K): 12.88, 7.63, 5.61, 7.38, 7.54, 6.56, 23.16, 5.69
their standard deviation (K): 5.95
m at the lowest temperature (2 K), from the smallest cell to the largest: 0.671, 0.923, 0.896
the largest cell's strongest wavevector at the 24 temperatures below the peak: 0.5 0 0.5 at 14; 0.5 0.167 0.5 at 10
its highest m there: 0.896

The lowest order after its own relaxation in r²SCAN+U+D4, polymorph F2
state         atoms  volume (Å³ an atom)  space group  E (eV)         gap (eV)  moments (μB)
lowest order  60     26.003               P1           -139227.33894  4.741     V |m| 2.53 to 2.54


Our DFT code, the lowest of the runs with spin–orbit coupling, polymorph F2. Fully relativistic potentials give this energy a zero of its own.
  R²SCAN+U gives a shell that isn't half full too little orbital moment, in an f shell by several times, so its orbital and total
  moments here are unreliable
Magnetization: |M| = 0.0004 μB,  M = (+0.0003, +0.0000, +0.0003) μB
E sigma→0 (E₀):  -139048.909699 eV
--- Hubbard shell moments (per corrected site; Tr N in electrons; μ in μ_B) ---
  shell 0 (V): Tr N=3.5414  μ_S=(+1.8307, +1.2383, -1.9389)  μ_L=(-0.0170, -0.0108, +0.0172)  μ=(+1.8137, +1.2275, -1.9217)
  shell 1 (V): Tr N=3.5445  μ_S=(+1.8304, +1.2381, -1.9386)  μ_L=(-0.0167, -0.0116, +0.0174)  μ=(+1.8138, +1.2265, -1.9212)
  shell 2 (V): Tr N=3.5438  μ_S=(-1.8299, -1.2378, +1.9381)  μ_L=(+0.0168, +0.0108, -0.0171)  μ=(-1.8131, -1.2270, +1.9210)
  shell 3 (V): Tr N=3.5505  μ_S=(+1.8294, +1.2375, -1.9376)  μ_L=(-0.0166, -0.0116, +0.0172)  μ=(+1.8129, +1.2259, -1.9204)
  shell 4 (V): Tr N=3.5454  μ_S=(+1.8293, +1.2373, -1.9374)  μ_L=(-0.0164, -0.0107, +0.0172)  μ=(+1.8128, +1.2267, -1.9202)
  (the other shells' lines are left out)



Our DFT code, high-frequency dielectric tensor by linear response in HSE06, polymorph F2, and the hybrid's share of exact exchange
  3.053    0.043    0.130
  0.043    2.934    0.064
  0.130    0.064    3.072
3 / trace = 3 / 9.058 = 0.331
Our DFT code warned that the k-mesh looks too coarse for this response.

On the structure relaxed in r2SCAN+EpsX+D4, polymorph F2 (60 atoms, P1, 25.135 Å³ an atom). The gaps are between the points of a coarse k-mesh, and so are upper limits
method and order                E (eV)         gap (eV)  net moment (μB)  moments (μB)
r2SCAN+EpsX+D4, lowest order    -139207.75005  6.129     0.0              V |m| 2.49 to 2.50
r2SCAN+EpsX+D4, parallel spins  -139206.56787  5.257     36.0             V |m| 2.52 to 2.52
HSE06+D4, lowest order          -138960.56975  3.911     0.0              V |m| 2.43 to 2.44

The lowest order's own cell after that relaxation, and its moments over 0.3 μB, polymorph F2
a =   9.6947  -0.0269  -0.1519  (Å; length 9.696)
b =   3.8502  12.5587  -0.0305  (Å; length 13.136)
c =   3.3021   3.8110  12.3332  (Å; length 13.324)
element  fractional position   moment (μB)
V        0.4379 0.2446 0.1603  +2.50
V        0.7644 0.7422 0.9905  +2.50
V        0.2633 0.7437 0.4909  -2.49
V        0.0954 0.7435 0.3252  +2.50
V        0.0998 0.2461 0.8303  +2.49
V        0.4306 0.7446 0.6561  +2.49
V        0.9295 0.7427 0.1586  -2.50
V        0.2704 0.2449 0.9944  -2.49
V        0.7643 0.2462 0.4987  +2.50
V        0.6016 0.2447 0.3294  -2.50
V        0.5978 0.7432 0.8232  -2.50
V        0.9300 0.2467 0.6663  -2.50

Starting structure, polymorph F3 (state F3-1), as r²SCAN+rVV10 relaxed it
atoms  volume (Å³ an atom)
30     24.950

Our DFT code, linear response in r²SCAN+U, polymorph F3, in a first state, with U in = V 4.0 eV, cell repeated 2×1×1
Crystal: 60 atoms, lattice volume = 1497.011 Å³
V (atom 20 and its equivalents): n₀ = 3.5674, χ₀ = -0.1136 eV⁻¹, χ = -0.0797 eV⁻¹, U = 3.737 eV
V (atom 21 and its equivalents): n₀ = 3.5691, χ₀ = -0.1138 eV⁻¹, χ = -0.0798 eV⁻¹, U = 3.746 eV
V (atom 22 and its equivalents): n₀ = 3.5693, χ₀ = -0.1140 eV⁻¹, χ = -0.0799 eV⁻¹, U = 3.744 eV

Our DFT code, linear response in r²SCAN+U, polymorph F3, in the lowest state of the search below, with U in = V 3.74 eV, cell repeated 2×1×1
Crystal: 60 atoms, lattice volume = 1497.011 Å³
V (atom 20 and its equivalents): n₀ = 3.5758, χ₀ = -0.1162 eV⁻¹, χ = -0.0809 eV⁻¹, U = 3.761 eV
V (atom 21 and its equivalents): n₀ = 3.5776, χ₀ = -0.1164 eV⁻¹, χ = -0.0809 eV⁻¹, U = 3.770 eV
V (atom 22 and its equivalents): n₀ = 3.5778, χ₀ = -0.1166 eV⁻¹, χ = -0.0810 eV⁻¹, U = 3.768 eV

U by element, polymorph F3. The U used comes from the state before the last search, as the mean over that element's sites, and the last column is how far it moves when recalculated in that search's lowest state
element  U used (eV)  from             change (eV)
V        3.74         linear response  0.03

Occupation-matrix control in r²SCAN+U, polymorph F3, V with 3 electrons: 12 of 12 starts converged (the shell has 10 high-spin fillings), and the lowest 10 are listed
start                  above lowest (eV an ion)  gap (eV)  moments (μB)
↑ xz yz xy, ↓ none     0.0000                    4.15      V |m| 2.51 to 2.51
↑ z2 xz yz, ↓ none     0.0000                    4.15      V |m| 2.51 to 2.51
↑ z2 xz x2-y2, ↓ none  0.0000                    4.15      V |m| 2.51 to 2.51
↑ z2 yz xy, ↓ none     1.0420                    2.42      V |m| 2.51 to 2.51
↑ yz x2-y2 xy, ↓ none  1.0420                    2.42      V |m| 2.51 to 2.51
↑ xz xy, ↓ xy          1.0477                    3.73      V |m| 0.85 to 0.85
↑ xz yz x2-y2, ↓ none  1.0494                    2.42      V |m| 2.50 to 2.51
↑ yz xy, ↓ xy          1.0498                    3.67      V |m| 0.83 to 0.87
↑ z2 xz xy, ↓ none     1.0566                    2.11      V |m| 2.50 to 2.51
↑ xz x2-y2 xy, ↓ none  1.0566                    2.11      V |m| 2.50 to 2.51

Our DFT code, U-ramping in r²SCAN+U, polymorph F3 (some columns)
ramp step   1: up U = 0.0000 eV  F+E_penalty+E_count = -69617.64137988 eV  (n_scf = 20, accepted)
ramp step   2: up U = 0.2500 eV  F+E_penalty+E_count = -69617.13576138 eV  (n_scf = 11, accepted)
ramp step   3: up U = 0.5000 eV  F+E_penalty+E_count = -69616.63757408 eV  (n_scf = 11, accepted)
ramp step   4: up U = 1.0000 eV  F+E_penalty+E_count = -69615.66263095 eV  (n_scf = 11, accepted)
ramp step   5: up U = 1.5000 eV  F+E_penalty+E_count = -69614.71510178 eV  (n_scf = 11, accepted)
ramp step   6: up U = 2.2500 eV  F+E_penalty+E_count = -69613.34280511 eV  (n_scf = 13, accepted)
ramp step   7: up U = 3.0000 eV  F+E_penalty+E_count = -69612.02671934 eV  (n_scf = 13, accepted)
ramp step   8: up U = 3.7400 eV  F+E_penalty+E_count = -69610.78096771 eV  (n_scf = 13, accepted)

The routes to the ground state at that U, polymorph F3. Each is named for its start, which the run is free to leave. The fillings tried have the nominal charge's count of electrons, or one within an electron of it. Where none of them beat the state that the search began with, an element's lowest filling is that state's
route                          E (eV)        gap (eV)  moments (μB)
lowest of all                  -69611.14967  4.645     V +2.50,-2.50,-2.50,+2.50,-2.50,+2.50
each element's lowest filling  -69610.78097  4.15      V +2.51,+2.51,+2.51,+2.51,+2.51,+2.51
Our code's search              -69611.14967  4.645     V +2.50,-2.50,-2.50,+2.50,-2.50,+2.50
U-ramping                      -69610.78097  4.149     V +2.51,+2.51,+2.51,+2.51,+2.51,+2.51

Unlike fillings after relaxation of the cell and atoms in r²SCAN+U+D4, polymorph F3. The spin orders are calculated on filling 1
state      atoms  volume (Å³ an atom)  space group  E (eV)        gap (eV)  moments (μB)
filling 1  30     26.256               Cc           -69613.43122  4.411     V +2.55,+2.55,+2.55,+2.55,+2.55,+2.55
filling 2  30     25.937               Cc           -69607.00459  3.867     V +0.86,+0.86,+0.86,+0.86,+0.86,+0.86

The same in HSE06+D4, polymorph F3
state      E (eV)        gap (eV)  moments (μB)
filling 1  -69479.40922  3.291     V +2.53,+2.53,+2.53,+2.53,+2.53,+2.53
filling 2  -69474.55637  3.046     V +0.78,+0.92,+0.78,+0.92,+0.92,+0.79

The primitive cell to which the supercells and wavevectors below refer, and its spins, polymorph F3
a =  -0.2421   0.0001   6.3520  (Å; length 6.357)
b =  10.3662  -5.9806   0.0534  (Å; length 11.968)
c =  10.3659   5.9800   0.0536  (Å; length 11.967)
element  fractional position   moment (μB)
V        0.4714 0.6633 0.6627  +2.56
V        0.6498 0.3339 0.3348  +2.55
V        0.1521 0.0013 0.0027  +2.55
V        0.6518 0.0025 0.0015  +2.55
V        0.9714 0.6623 0.6635  +2.55
V        0.1499 0.3346 0.3341  +2.55

Collinear spin orders in r²SCAN+U, polymorph F3: the lowest 14 of 14, each against parallel spins in its own supercell (rows of the matrix on the primitive cell)
supercell    spins         above parallel (meV a primitive cell)  gap (eV)
100/010/001  uddudu        -267.898                               4.79
100/010/001  uuuddd        -267.864                               4.78
100/011/002  ududdududuud  -267.658                               4.80
100/010/001  uududd        -267.124                               4.78
100/010/001  ududdu        -267.058                               4.74
100/010/001  uuuddu        -178.778                               4.43
101/010/002  uuuduudddudd  -135.561                               4.62
101/010/002  uuuudddddduu  -135.429                               4.63
101/010/002  uuuuuddddddu  -135.294                               4.66
101/010/002  uduuuududddd  -135.204                               4.62
100/010/001  uudddu        -90.198                                4.49
100/010/001  uduuud        -0.555                                 4.47
100/010/001  uudduu        -0.531                                 4.47
100/010/001  udddud        -0.053                                 4.46

The order that is called the lowest from here on, polymorph F3
uddudu in 100/010/001

Heisenberg fit, E = −Σ J s·s′ over pairs of unit spins within 7.0 Å, polymorph F3: 14 orders, rms energy 183.466 meV, rms miss of an order that is left out 0.272 meV
pair  distance (Å)  pairs a cell  J (meV)  error (meV)
V–V   3.18–3.18     6             -22.263  0.014
V–V   6.36–6.36     6             -0.116   0.014
V–V   6.89–6.91     4             -0.073   0.023
V–V   6.93–6.94     4             -0.026   0.026
V–V   6.96–6.96     4             -0.002   0.020

Our DFT code, HSE06, polymorph F3, the lowest order, run in supercell 100/010/001
Crystal: 30 atoms, lattice volume = 787.694 Å³
Magnetization: 0.0000 μB (133.0000 up, 133.0000 down)
Absolute magnetization: 18.4818 μB (∫|ρ↑−ρ↓|, with the PAW one-centre terms)
E sigma→0 (E₀):  -69474.245955 eV

Our DFT code, HSE06, polymorph F3, a rival (uuuddd in 100/010/001), run in supercell 100/010/001
Crystal: 30 atoms, lattice volume = 787.694 Å³
Magnetization: 0.0000 μB (133.0000 up, 133.0000 down)
Absolute magnetization: 18.4805 μB (∫|ρ↑−ρ↓|, with the PAW one-centre terms)
E sigma→0 (E₀):  -69474.245906 eV
